# A test for a moment under strain for S4: CuBPbBr7

Its self-consistent runs, the preliminary ones and those for corrections included. Energies and band edges depend on the cutoff and k-points, and different programs and functionals share no zero. A gap that is reported also takes in k-points off these meshes
| Program | Functional | Cutoff (eV) | Cell | Å³/atom | k-points | Energy (eV) | Band edges on its mesh (eV) | Pressure (GPa) | Largest force (eV/Å) |
| --- | --- | --- | --- | --- | --- | --- | --- | --- | --- |
| Our DFT code | r2scan+rvv10 (spin) | 420 | Pb6Cu6B6Br42 | 31.092 | 10 | −229505.47356 | 2.2724 3.0579 | −0.217 | 0.0758 |
| Our DFT code | r2scan+rvv10 (spin) | 420 | Pb6Cu6B6Br42 | 31.092 | 10 | −229505.39167 |  | −0.170 | 0.0332 |
| Our DFT code | r2scan+rvv10 (spin) | 420 | Pb6Cu6B6Br42 | 31.092 | 10 | −229505.46390 | 2.2851 3.0483 | −0.215 | 0.0483 |
| Our DFT code | r2scan+rvv10 (spin) | 420 | Pb6Cu6B6Br42 | 31.092 | 10 | −229505.46923 | 2.3291 3.0392 | −0.217 | 0.0504 |
| Our DFT code | r2scan+rvv10 (spin) | 420 | Pb6Cu6B6Br42 | 31.092 | 10 | −229505.40573 | 2.4095 2.9415 | −0.197 | 0.0753 |
| Our DFT code | r2scan+rvv10 (spin) | 420 | Pb6Cu6B6Br42 | 31.092 | 10 | −229505.50724 | 2.2875 3.0636 | −0.218 | 0.1097 |
| Our DFT code | r2scan+rvv10 (spin) | 420 | Pb6Cu6B6Br42 | 31.092 | 10 | −229505.43331 | 2.4554 2.9580 | −0.195 | 0.0694 |
| Our DFT code | r2scan+rvv10 (spin) | 420 | Pb6Cu6B6Br42 | 31.092 | 10 | −229505.46960 | 2.2852 3.0583 | −0.217 | 0.0590 |
| Our DFT code | r2scan+rvv10 (spin) | 420 | Pb6Cu6B6Br42 | 31.092 | 10 | −229505.50458 | 2.2958 3.0670 | −0.218 | 0.1055 |
| Our DFT code | r2scan+rvv10 (spin) | 420 | Pb6Cu6B6Br42 | 31.092 | 10 | −229505.46888 | 2.2875 3.0574 | −0.216 | 0.0594 |
| Our DFT code | r2scan+rvv10 (spin) | 420 | Pb6Cu6B6Br42 | 31.092 | 10 | −229505.50931 | 2.3411 3.0691 | −0.218 | 0.0960 |
| Our DFT code | r2scan+rvv10 (spin) | 420 | Pb6Cu6B6Br42 | 31.092 | 10 | −229505.46828 | 2.2782 3.0500 | −0.215 | 0.0607 |
| Our DFT code | r2scan+rvv10 (spin) | 420 | Pb6Cu6B6Br42 | 31.092 | 10 | −229505.49853 | 2.3517 3.0692 | −0.216 | 0.0763 |
| Our DFT code | r2scan+rvv10 (spin) | 420 | Pb6Cu6B6Br42 | 31.092 | 10 | −229505.50541 | 2.3396 3.0725 | −0.218 | 0.0803 |
| Our DFT code | r2scan+rvv10 (non-collinear) | 420 | Pb6Cu6B6Br42 | 31.092 | 10 | −229505.52623 | 2.3648 3.0690 |  |  |
| Our DFT code | r2scan+rvv10 (spin) | 500 | Pb6Cu6B6Br42 | 31.092 | 12 | −229505.56491 | 2.2716 3.0570 | −0.219 | 0.0757 |
| Our DFT code | r2scan+rvv10 (spin) | 500 | Pb6Cu6B6Br42 | 30.602 | 10 | −229505.63185 | 2.4884 3.2103 | −0.001 | 0.0013 |
| Our DFT code | r2scan+rvv10 (spin) | 500 | Pb6Cu6B6Br42 | 30.602 | 12 | −229505.63185 | 2.4885 3.2103 | −0.001 | 0.0013 |
| Our DFT code | r2scan+rvv10 (non-collinear) | 500 | Pb6Cu6B6Br42 | 30.653 | 12 | −229505.64179 | 2.5210 3.2000 | −0.001 | 0.0151 |
| Our DFT code | r2scan+rvv10 (spin) | 500 | Pb6Cu6B6Br42 | 30.653 | 12 | −229505.62489 | 2.4910 3.2003 | 0.001 | 0.0832 |
